# Powder patterns and thermal motion: CsNa5O3, polymorph S3

DFT here is VASP in r²SCAN+rVV10.

The nominal charges in CsNa5O3 are Cs +1, Na +1 and O -2.

Conventional cell of polymorph S3 at 300 K, from DFT's static cell and the learned potential's expansion by zero-point and thermal motion together
| Space group | a (Å) | b | c | α (°) | β | γ |
| --- | --- | --- | --- | --- | --- | --- |
| P-1 | 3.935 | 3.935 | 22.929 | 85.4 | 85.4 | 60.0 |

Its highest X-ray peaks from 2θ = 3.1° to 70°, simulated for a wavelength of 1.5406 Å and lines 0.12° wide, each given by the reflection that adds the most at its top, and how far the learned potential's own cell would shift that
| h k l | d (Å) | 2θ (°) | Peak's height (highest = 100) | Shift in 2θ (°) |
| --- | --- | --- | --- | --- |
| 0 0 1 | 22.831 | 3.87 | 100 | 0.00 |
| 0 0 5 | 4.566 | 19.42 | 12 | 0.01 |
| 1 0 3 | 3.164 | 28.18 | 27 | −0.14 |
| 1 0 −4 | 2.864 | 31.20 | 23 | −0.07 |
| 1 1 5 | 2.853 | 31.33 | 17 | −0.21 |
| 1 −1 0 | 1.968 | 46.09 | 27 | −0.24 |

Mean square displacements in S3 at 300 K, in the learned potential (Å²)
| O | Na | Cs |
| --- | --- | --- |
| 0.0105 | 0.0132 | 0.0149 |

Limits and warnings
Texture, absorption, anomalous scattering and diffuse scattering are left out.
With the force constants interpolated between the supercell's own wave vectors, S3 has imaginary modes down to 0.26i THz, which are left out of any sum that meets them. At q = (0, 0, 1/2) in the conventional cell's reciprocal axes, interpolation gives 0.26i THz, and a supercell that holds that wave vector gives 0.25 THz. So that mode is an artefact of the interpolation.
In S3 46% of the rms force at 600 K isn't harmonic, so its values at that temperature and above are rough.
No separate long-range electric term is added to the phonons, so the splitting of longitudinal from transverse optical modes is missing at Γ and rough near it.
